# A search for the first reaction for S1: HgXe2F6

Its self-consistent runs, the preliminary ones and those for corrections included. Energies and band edges depend on the cutoff and k-points, and different programs and functionals share no zero
| Program | Functional | Cutoff (eV) | Cell | Å³/atom | k-points | Energy (eV) | Pressure (GPa) | Largest force (eV/Å) |
| --- | --- | --- | --- | --- | --- | --- | --- | --- |
| VASP | r2scan+rvv10 (spin) | 500 | Hg4F8 | 13.007 | 12 | −237.03781 |  | 0.0681 |
| VASP | r2scan+rvv10 | 600 | Hg4F8 | 12.721 | 10 | −237.05006 | 0.103 | 0.0064 |
| VASP | r2scan+rvv10 | 600 | Hg4F8 | 12.721 | 36 | −237.05403 | 0.088 | 0.0061 |
| VASP | r2scan+rvv10 (spin) | 500 | Xe1F2 | 21.201 | 12 | −30.94850 |  | 0.0185 |
| VASP | r2scan+rvv10 | 600 | Xe1F2 | 20.193 | 12 | −30.93841 | 0.003 | 0.0066 |
| VASP | r2scan+rvv10 | 600 | Xe1F2 | 20.193 | 40 | −30.93854 | −0.004 | 0.0087 |
| VASP | r2scan+rvv10 (spin) | 500 | Hg1F2 | 14.206 | 10 | −59.24283 |  | 0.0000 |
| VASP | r2scan+rvv10 | 600 | Hg1F2 | 14.057 | 8 | −59.24076 | 0.031 | 0.0000 |
| VASP | r2scan+rvv10 | 600 | Hg1F2 | 14.057 | 29 | −59.24257 | −0.012 | 0.0000 |
| VASP | r2scan+rvv10 (spin) | 500 | O4F2 | 14.758 | 31 | −28.83843 |  | 0.2296 |
| VASP | r2scan+rvv10 | 600 | O4F2 | 12.357 | 26 | −28.93046 | −0.022 | 0.0283 |
| VASP | r2scan+rvv10 | 600 | O4F2 | 12.371 | 31 | −28.93086 | −0.003 | 0.0221 |
| VASP | r2scan+rvv10 | 600 | O4F2 | 12.371 | 158 | −28.93089 | −0.057 | 0.0213 |
